# A search for the first reaction for S1: EuAs3W3O18

Its self-consistent runs, the preliminary ones and those for corrections included. Energies and band edges depend on the program, functional, cutoff and k-points. VASP's pressures are less well converged than its energies
| Program | Functional | Cutoff (eV) | Cell | Å³/atom | k-points | Energy (eV) | Pressure (GPa) | Largest force (eV/Å) |
| --- | --- | --- | --- | --- | --- | --- | --- | --- |
| VASP | r2scan+rvv10 (spin) | 500 | As8O20 | 12.287 | 9 | −264.60249 |  | 0.0824 |
| VASP | r2scan+rvv10 | 600 | As8O20 | 12.138 | 6 | −264.63258 | −0.054 | 0.0322 |
| VASP | r2scan+rvv10 | 600 | As8O20 | 12.138 | 18 | −264.64078 | −0.042 | 0.0330 |
| VASP | r2scan+rvv10 (spin) | 500 | W8O24 | 13.453 | 10 | −637.95511 |  | 0.4422 |
| VASP | r2scan+rvv10 | 600 | W8O24 | 12.775 | 6 | −638.16603 | −0.126 | 0.0266 |
| VASP | r2scan+rvv10 | 600 | W8O24 | 12.775 | 26 | −638.22359 | −0.136 | 0.0667 |
| VASP | r2scan+rvv10 (spin) | 500 | Eu2As2O8 | 12.292 | 8 | −181.08066 |  | 0.1109 |
| VASP | r2scan+rvv10 (spin) | 600 | Eu2As2O8 | 12.089 | 8 | −181.11244 | 0.037 | 0.0014 |
| VASP | r2scan+rvv10 (spin) | 600 | Eu2As2O8 | 12.089 | 36 | −181.11246 | −0.032 | 0.0011 |
| VASP | r2scan+rvv10 (spin) | 500 | Eu2As2O8 | 12.089 | 14 | −181.10155 |  | 0.0090 |
| VASP | r2scan+rvv10 (spin) | 500 | Eu2As2O8 | 12.089 | 14 | −181.10125 |  | 0.0091 |
| VASP | r2scan+rvv10 (spin) | 500 | Eu4As4O16 | 12.089 | 20 | −362.19256 |  | 0.0224 |
| VASP | r2scan+rvv10 (spin) | 500 | Eu2As2O8 | 12.089 | 16 | −181.10301 |  | 0.0089 |
| VASP | r2scan+rvv10 (spin) | 600 | Eu2As2O8 | 12.089 | 26 | −181.11252 | −0.092 | 0.0041 |
| VASP | r2scan+rvv10 (spin) | 500 | K6Br10 | 39.671 | 6 | −202.34572 |  | 0.1229 |
| VASP | r2scan+rvv10 | 600 | K6Br10 | 35.376 | 6 | −202.64451 | 0.006 | 0.0309 |
| VASP | r2scan+rvv10 | 600 | K6Br10 | 35.390 | 6 | −202.74043 | 0.001 | 0.0137 |
| VASP | r2scan+rvv10 | 600 | K6Br10 | 35.390 | 19 | −202.74641 | 0.002 | 0.0157 |
| VASP | r2scan+rvv10 (spin) | 500 | K6Br5 | 40.736 | 8 | −133.58860 |  | 0.1427 |
| VASP | r2scan+rvv10 (spin) | 600 | K6Br5 | 38.349 | 10 | −133.70659 | −0.000 | 0.0045 |
| VASP | r2scan+rvv10 | 500 | K6Br5 | 38.349 | 10 | −133.48417 |  | 0.0434 |
| VASP | r2scan+rvv10 (spin) | 500 | K6Br5 | 38.349 | 10 | −133.69508 |  | 0.0074 |
| VASP | r2scan+rvv10 (spin) | 600 | K6Br5 | 38.349 | 22 | −133.70626 | 0.010 | 0.0065 |
| VASP | r2scan+rvv10 (spin) | 600 | K6Br5 | 38.349 | 39 | −133.70629 | 0.009 | 0.0063 |
| VASP | r2scan+rvv10 (spin) | 500 | K1Br1 | 36.099 | 8 | −25.18646 |  | 0.0000 |
| VASP | r2scan+rvv10 | 600 | K1Br1 | 34.927 | 8 | −25.19224 | 0.014 | 0.0000 |
| VASP | r2scan+rvv10 | 600 | K1Br1 | 34.927 | 20 | −25.19265 | 0.019 | 0.0000 |
| VASP | r2scan+rvv10 (spin) | 500 | K2Br2 | 36.709 | 12 | −50.25980 |  | 0.0030 |
| VASP | r2scan+rvv10 | 600 | K2Br2 | 34.938 | 9 | −50.27978 | 0.039 | 0.0009 |
| VASP | r2scan+rvv10 | 600 | K2Br2 | 34.938 | 32 | −50.28071 | 0.050 | 0.0008 |
| VASP | r2scan+rvv10 (spin) | 500 | K4Br4 | 36.502 | 9 | −100.52627 |  | 0.0169 |
| VASP | r2scan+rvv10 | 600 | K4Br4 | 34.962 | 6 | −100.55954 | 0.033 | 0.0024 |
| VASP | r2scan+rvv10 | 600 | K4Br4 | 34.962 | 20 | −100.56140 | 0.039 | 0.0024 |
| VASP | r2scan+rvv10 (spin) | 500 | K4Br12 | 33.009 | 6 | −205.99106 |  | 0.0577 |
| VASP | r2scan+rvv10 | 600 | K4Br12 | 31.664 | 5 | −206.05232 | −0.054 | 0.0120 |
| VASP | r2scan+rvv10 | 600 | K4Br12 | 31.664 | 16 | −206.05583 | −0.037 | 0.0119 |
| VASP | r2scan+rvv10 (spin) | 500 | K6As4Br18 | 33.073 | 3 | −373.23426 |  | 0.0617 |
| VASP | r2scan+rvv10 | 600 | K6As4Br18 | 31.530 | 2 | −373.29285 | 0.012 | 0.0068 |
| VASP | r2scan+rvv10 | 600 | K6As4Br18 | 31.530 | 8 | −373.36166 | −0.002 | 0.0218 |
| VASP | r2scan+rvv10 (spin) | 500 | K2As6O16 | 14.486 | 7 | −229.28381 |  | 0.0949 |
| VASP | r2scan+rvv10 | 600 | K2As6O16 | 14.217 | 6 | −229.32500 | 0.015 | 0.0298 |
| VASP | r2scan+rvv10 | 600 | K2As6O16 | 14.217 | 24 | −229.32640 | 0.002 | 0.0295 |
| VASP | r2scan+rvv10 (spin) | 500 | K4As4W8O36 | 15.276 | 4 | −831.61613 |  | 0.3165 |
| VASP | r2scan+rvv10 | 600 | K4As4W8O36 | 14.528 | 4 | −832.05595 | −0.024 | 0.0121 |
| VASP | r2scan+rvv10 | 600 | K4As4W8O36 | 14.528 | 12 | −832.05888 | −0.033 | 0.0124 |
| VASP | r2scan+rvv10 (spin) | 500 | K1As4Br1O6 | 18.413 | 8 | −130.15906 |  | 0.1588 |
| VASP | r2scan+rvv10 | 600 | K1As4Br1O6 | 17.544 | 6 | −130.23813 | −0.004 | 0.0040 |
| VASP | r2scan+rvv10 | 600 | K1As4Br1O6 | 17.544 | 21 | −130.24167 | −0.006 | 0.0099 |
| VASP | r2scan+rvv10 (spin) | 500 | K4W4As4O24 | 13.953 | 6 | −512.75757 |  | 0.2429 |
| VASP | r2scan+rvv10 | 600 | K4W4As4O24 | 13.580 | 5 | −512.85529 | 0.028 | 0.0050 |
| VASP | r2scan+rvv10 | 600 | K4W4As4O24 | 13.580 | 16 | −512.85749 | −0.040 | 0.0051 |
